# The study of a defect in HSE06 for S10: K4TaNbVSbO12

Its self-consistent runs, the preliminary ones and those for corrections included. Energies and band edges depend on the cutoff and k-points, and different programs and functionals share no zero. A gap that is reported also takes in k-points off these meshes
| Program | Functional | Cutoff (eV) | Cell | Å³/atom | k-points | Energy (eV) | Band edges on its mesh (eV) | Pressure (GPa) | Largest force (eV/Å) |
| --- | --- | --- | --- | --- | --- | --- | --- | --- | --- |
| Our DFT code | r2scan+rvv10 | 500 | K12Ta3Nb3V3Sb3O36 | 12.349 | 10 | −110767.63343 | 8.1288 10.6721 | −0.201 | 0.0585 |
| Our DFT code | r2scan+rvv10 | 500 | K12Ta3Nb3V3Sb3O36 | 12.336 | 10 | −110767.63498 | 8.1425 10.6837 | −0.004 | 0.0049 |
| Our DFT code | r2scan+rvv10 | 500 | K12Ta3Nb3V3Sb3O36 | 12.336 | 42 | −110767.63618 | 8.1269 10.6838 | −0.003 | 0.0048 |
| Our DFT code | r2scan (the frozen core as stored) | 500 | K12Ta3Nb3V3Sb3O36 | 12.336 | 10 | −110806.13708 | 8.1518 10.6973 | 1.334 | 0.0578 |
| Our DFT code | r2scan (the frozen core as stored) | 500 | K12Ta3Nb3V3Sb3O36 | 12.336 | 42 | −110806.13825 | 8.1363 10.6973 | 1.334 | 0.0577 |
| Our DFT code | r2scan (the frozen core as stored) | 500 | K12Ta3Nb3V3Sb3O36 | 12.336 | 42 | −110806.13825 | 8.1363 10.6973 |  |  |
| Our DFT code | hse06 (the frozen core as stored) | 500 | K12Ta3Nb3V3Sb3O36 | 12.336 | 4 | −110589.12777 | 7.3560 11.0240 |  |  |
| Our DFT code | r2scan (the frozen core as stored) | 500 | K12Ta3Nb3V3Sb3O36 | 12.336 | 16 | −110806.13811 | 8.1298 10.6973 | 1.334 | 0.0577 |
| VASP | r2scan | 420 | K12Ta3Nb3V3Sb3O36 | 12.336 | 16 | −772.27136 |  | 2.374 | 0.6542 |
| VASP | r2scan+rvv10 | 420 | K12Ta3Nb3V3Sb3O36 | 12.336 | 16 | −761.27074 |  | 1.124 | 0.7036 |
| Our DFT code | r2scan | 500 | K12Ta3Nb3V3Sb3O36 | 12.336 | 10 | −110806.10839 | 8.1556 10.7018 | 1.401 | 0.0531 |
| Our DFT code | r2scan | 500 | K12Ta3Nb3V3Sb3O36 | 12.336 | 42 | −110806.10957 | 8.1401 10.7019 | 1.401 | 0.0530 |
| Our DFT code | r2scan | 500 | K12Ta3Nb3V3Sb3O36 | 12.336 | 10 | −110806.10839 | 8.1556 10.7018 |  |  |
| Our DFT code | r2scan | 500 | K12Ta3Nb3V3Sb3O36 | 12.336 | 13 | −110806.10937 | 8.1274 10.7019 |  |  |

Its other runs
| Program | Run | Functional | Cutoff or basis | Atoms | k-mesh | Charge | Energy (eV) | Levels round the gap (eV) |
| --- | --- | --- | --- | --- | --- | --- | --- | --- |
| VASP | supercell | pbesol | 300 eV | 120 | one point |  | −896.13781 | 1.040 1.167 3.399 3.410 |
| VASP | supercell | pbesol | 300 eV | 119 | one point | -1 | −889.54559 | 1.016 1.146 3.372 3.389 |
| VASP | supercell | pbesol | 300 eV | 119 | one point | -1 | −889.53000 | 1.026 1.146 3.360 3.390 |
| VASP | supercell | pbesol | 300 eV | 119 | one point | -1 | −889.53496 | 1.022 1.144 3.357 3.365 |
| VASP | supercell | pbesol | 300 eV | 119 | one point | +1 | −891.71782 | 0.952 0.969 1.029 3.306 |
| VASP | supercell | pbesol | 300 eV | 119 | one point | +1 | −891.71635 | 0.952 0.968 1.026 3.301 |
| VASP | supercell | pbesol | 300 eV | 119 | one point | +1 | −890.38735 | 1.102 1.150 3.224 3.318 |
| VASP | supercell | pbesol | 300 eV | 119 | one point | -1 | −889.54623 | 1.019 1.149 3.374 3.389 |
| VASP | supercell | pbesol | 300 eV | 119 | one point |  | −890.68397 | 0.985 1.043 3.340 3.392; 0.985 1.002 1.127 3.346 |
| VASP | supercell | pbesol | 300 eV | 119 | one point |  | −887.19342 | 1.140 3.176 3.312 3.406; 1.055 1.139 3.380 3.418 |
| VASP | supercell | pbesol | 300 eV | 119 | one point |  | −890.68413 | 0.983 1.042 3.337 3.388; 0.984 1.000 1.126 3.342 |
| VASP | supercell | r2scan+rvv10 | 420 eV | 120 | one point |  | −1522.67524 | 0.487 0.618 3.198 3.206 |
| VASP | supercell | r2scan+rvv10 | 420 eV | 119 | one point | -1 | −1511.28067 | 0.465 0.598 3.174 3.188 |
| VASP | supercell | r2scan+rvv10 | 420 eV | 119 | one point | +1 | −1511.26179 | 0.539 0.597 2.994 3.095 |
| VASP | supercell distorted for a carrier | pbesol | 300 eV | 119 | one point | -1 | −888.83022 | 1.613 1.993 3.420 3.440 |
| VASP | supercell distorted for a carrier | pbesol | 300 eV | 119 | one point | -1 | −889.03558 | 1.505 1.657 3.271 3.293 |
| VASP | supercell distorted for a carrier | pbesol | 300 eV | 119 | one point | -1 | −888.98717 | 1.505 1.639 3.339 3.361 |
| VASP | supercell distorted for a carrier | r2scan+rvv10 | 420 eV | 119 | one point | -1 | −1510.49161 | 1.174 1.551 3.246 3.264 |
| VASP | supercell distorted for a carrier | r2scan+rvv10 | 420 eV | 119 | one point | -1 | −1510.62074 | 1.127 1.312 3.039 3.061 |
| VASP | supercell | pbesol | 300 eV | 119 | one point | -1 | −889.54772 | 1.016 1.147 3.371 3.387 |
| VASP | supercell | pbesol | 300 eV | 119 | one point | -1 | −889.54364 | 1.016 1.147 3.370 3.387 |
| VASP | supercell | hse06 | 420 eV | 119 | one point | +1 | −1041.93012 | −0.218 −0.146 3.338 3.431 |
| VASP | supercell | hse06 | 420 eV | 120 | one point |  | −1047.86348 | −0.254 −0.119 3.518 3.521 |
| VASP | supercell | hse06 | 420 eV | 119 | one point | -1 | −1041.69133 | −0.277 −0.140 3.487 3.498 |
| VASP | supercell | hse06 | 420 eV | 119 | one point |  | −1041.88375 | −0.237 −0.155 3.298 3.513; −0.237 −0.151 1.071 3.296 |
